# The study of a defect for F1-1: Si4SnPbO12

Its self-consistent runs, the preliminary ones and those for corrections included. Energies and band edges depend on the cutoff and k-points, and different programs and functionals share no zero. A gap that is reported also takes in k-points off these meshes
| Program | Functional | Cutoff (eV) | Cell | Å³/atom | k-points | Energy (eV) | Band edges on its mesh (eV) | Pressure (GPa) | Largest force (eV/Å) |
| --- | --- | --- | --- | --- | --- | --- | --- | --- | --- |
| Our DFT code | r2scan+rvv10 | 500 | Pb1Sn1Si4O12 | 9.348 | 12 | −27341.16239 | 9.0552 11.3514 | −0.421 | 0.0342 |
| Our DFT code | r2scan+rvv10 | 500 | Pb1Sn1Si4O12 | 9.333 | 12 | −27341.16291 | 9.0797 11.3997 | 0.007 | 0.0021 |
| Our DFT code | r2scan+rvv10 | 500 | Pb1Sn1Si4O12 | 9.333 | 40 | −27341.16310 | 9.0902 11.3999 | 0.009 | 0.0018 |
| Our DFT code | r2scan (the frozen core as stored) | 500 | Pb1Sn1Si4O12 | 9.333 | 12 | −27350.92444 | 9.0860 11.4091 | 1.241 | 0.0558 |
| Our DFT code | r2scan (the frozen core as stored) | 500 | Pb1Sn1Si4O12 | 9.333 | 40 | −27350.92463 | 9.0964 11.4091 | 1.244 | 0.0560 |
| Our DFT code | r2scan (the frozen core as stored) | 500 | Pb1Sn1Si4O12 | 9.333 | 40 | −27350.92463 | 9.0964 11.4091 |  |  |
| Our DFT code | hse06 (the frozen core as stored) | 500 | Pb1Sn1Si4O12 | 9.333 | 12 | −27300.48959 | 8.1972 11.6297 |  |  |
| Our DFT code | r2scan (the frozen core as stored) | 500 | Pb1Sn1Si4O12 | 9.333 | 24 | −27350.92460 | 9.0934 11.4091 | 1.243 | 0.0560 |
| VASP | r2scan | 420 | Pb1Sn1Si4O12 | 9.333 | 24 | −231.53957 |  | −1.467 | 0.0549 |
| VASP | r2scan+rvv10 | 420 | Pb1Sn1Si4O12 | 9.333 | 24 | −228.82442 |  | −2.792 | 0.0219 |
| Our DFT code | r2scan | 500 | Pb1Sn1Si4O12 | 9.333 | 12 | −27350.96491 | 9.0898 11.4160 | 1.431 | 0.0331 |
| Our DFT code | r2scan | 500 | Pb1Sn1Si4O12 | 9.333 | 40 | −27350.96509 | 9.1001 11.4161 | 1.433 | 0.0333 |
| Our DFT code | r2scan | 500 | Pb1Sn1Si4O12 | 9.333 | 12 | −27350.96491 | 9.0898 11.4161 |  |  |
| Our DFT code | r2scan | 500 | Pb1Sn1Si4O12 | 9.333 | 17 | −27350.96502 | 9.0970 11.4160 |  |  |
| VASP | r2scan+rvv10 | 420 | Pb1 | 31.126 | 72 | −55.89972 |  | −0.529 | 0.0000 |
| VASP | r2scan+rvv10 | 420 | Sb2 | 31.584 | 111 | −51.07742 |  | −0.519 | 0.0882 |
| VASP | r2scan+rvv10 | 420 | Si2 | 20.168 | 22 | −17.40455 |  | −0.678 | 0.0000 |
| VASP | r2scan+rvv10 | 420 | Sn2 | 35.394 | 35 | −48.67531 |  | −0.594 | 0.0000 |
| Our DFT code | r2scan+rvv10 (spin) | 500 | Pb4O8 | 13.766 | 16 | −52207.79342 | 7.6969 7.7848 | −1.906 | 0.0289 |
| Our DFT code | r2scan+rvv10 | 500 | Pb4O8 | 13.530 | 26 | −52207.81043 | 7.9953 8.0658 | 0.056 | 0.0278 |
| Our DFT code | r2scan+rvv10 | 500 | Pb4O8 | 13.530 | 100 | −52207.80867 | 8.0199 8.0674 | 0.021 | 0.0286 |
| Our DFT code | r2scan+rvv10 (spin) | 420 | Pb4O8 | 13.530 | 30 | −52205.34794 |  | 8.005 | 0.1603 |
| Our DFT code | r2scan+rvv10 | 420 | Pb4O8 | 13.530 | 30 | −52207.77672 | 7.9958 8.0667 | 0.041 | 0.0271 |
| Our DFT code | r2scan+rvv10 (spin) | 500 | Si3O6 | 12.652 | 19 | −5337.09264 | 2.0017 8.5000 | −0.926 | 0.0252 |
| Our DFT code | r2scan+rvv10 | 500 | Si3O6 | 12.435 | 13 | −5337.10294 | 2.1480 8.7228 | −0.182 | 0.0295 |
| Our DFT code | r2scan+rvv10 | 500 | Si3O6 | 12.435 | 55 | −5337.10296 | 2.1682 8.7228 | −0.182 | 0.0295 |
| Our DFT code | r2scan+rvv10 (spin) | 500 | Sn2O4 | 12.091 | 24 | −14347.62643 | 8.8594 10.6065 | −1.391 | 0.0435 |
| Our DFT code | r2scan+rvv10 | 500 | Sn2O4 | 11.988 | 15 | −14347.62796 | 8.9892 10.8200 | 0.239 | 0.0072 |
| Our DFT code | r2scan+rvv10 | 500 | Sn2O4 | 11.988 | 64 | −14347.62941 | 8.9886 10.8198 | 0.264 | 0.0081 |
| Our DFT code | r2scan+rvv10 (spin) | 500 | Sb2Pb1O6 | 14.813 | 16 | −28320.15293 | 7.0347 10.0452 | −2.266 | 0.0746 |
| Our DFT code | r2scan+rvv10 | 500 | Sb2Pb1O6 | 14.535 | 13 | −28320.16870 | 7.4494 10.1880 | −0.002 | 0.0281 |
| Our DFT code | r2scan+rvv10 | 500 | Sb2Pb1O6 | 14.535 | 44 | −28320.16892 | 7.5698 10.2360 | −0.002 | 0.0278 |
| Our DFT code | r2scan+rvv10 (spin) | 500 | Sn2Sb2Pb4O13 | 14.229 | 8 | −80126.57867 | 8.9513 10.6310 | −2.027 | 0.1079 |
| Our DFT code | r2scan+rvv10 | 500 | Sn2Sb2Pb4O13 | 14.054 | 8 | −80126.60316 | 9.1664 10.8483 | 0.013 | 0.0053 |
| Our DFT code | r2scan+rvv10 | 500 | Sn2Sb2Pb4O13 | 14.054 | 27 | −80126.60367 | 9.1537 10.8482 | 0.013 | 0.0053 |
